# A search for the easiest hydrolysis for F2-1: KEr3Te3Br18Cl4

Its self-consistent runs, the preliminary ones and those for corrections included. Energies and band edges depend on the cutoff and k-points, and different programs and functionals share no zero
| Program | Functional | Cutoff (eV) | Cell | Å³/atom | k-points | Energy (eV) | Pressure (GPa) | Largest force (eV/Å) |
| --- | --- | --- | --- | --- | --- | --- | --- | --- |
| VASP | r2scan+rvv10 (spin, 4f in the core) | 500 | Er2Br6 | 36.681 | 10 | −162.63798 |  | 0.2504 |
| VASP | r2scan+rvv10 (4f in the core) | 600 | Er2Br6 | 33.720 | 7 | −162.73035 | −0.065 | 0.0127 |
| VASP | r2scan+rvv10 (4f in the core) | 600 | Er2Br6 | 33.720 | 27 | −162.73119 | −0.051 | 0.0097 |
| VASP | r2scan+rvv10 (spin) | 500 | Te8Br32 | 38.588 | 3 | −635.62979 |  | 0.2356 |
| VASP | r2scan+rvv10 | 600 | Te8Br32 | 34.014 | 2 | −636.21921 | 0.035 | 0.0080 |
| VASP | r2scan+rvv10 | 600 | Te8Br32 | 34.014 | 8 | −636.24341 | 0.040 | 0.0111 |
| VASP | r2scan+rvv10 (spin) | 500 | K4Te2Br12 | 34.653 | 5 | −260.71910 |  | 0.0195 |
| VASP | r2scan+rvv10 | 600 | K4Te2Br12 | 33.232 | 4 | −260.75642 | 0.010 | 0.0034 |
| VASP | r2scan+rvv10 | 600 | K4Te2Br12 | 33.232 | 14 | −260.78204 | −0.003 | 0.0205 |
| VASP | r2scan+rvv10 (spin, 4f in the core) | 500 | K4Er8Cl28 | 27.837 | 3 | −567.49404 |  | 0.2102 |
| VASP | r2scan+rvv10 (4f in the core) | 600 | K4Er8Cl28 | 26.105 | 3 | −567.82445 | 0.020 | 0.0193 |
| VASP | r2scan+rvv10 (4f in the core) | 600 | K4Er8Cl28 | 26.105 | 11 | −567.82584 | 0.078 | 0.0174 |
| VASP | r2scan+rvv10 | 600 | O1H2 | 650.000 | 1 | −15.06426 | −0.002 | 0.0012 |
| VASP | r2scan+rvv10 | 600 | Cl1H1 | 975.000 | 1 | −10.09777 | −0.000 | 0.0006 |
| VASP | r2scan+rvv10 | 600 | Cl1H1 | 975.000 | 1 | −10.09776 | −0.000 | 0.0006 |
| VASP | r2scan+rvv10 (spin, 4f in the core) | 500 | Er2H4Cl2O4 | 11.544 | 14 | −143.91237 |  | 0.3898 |
| VASP | r2scan+rvv10 (4f in the core) | 600 | Er2H4Cl2O4 | 11.372 | 10 | −143.95762 | −0.071 | 0.0128 |
| VASP | r2scan+rvv10 (4f in the core) | 600 | Er2H4Cl2O4 | 11.372 | 46 | −143.95857 | −0.107 | 0.0129 |
| VASP | r2scan+rvv10 (spin) | 500 | Te8Br32 | 38.497 | 3 | −635.52437 |  | 0.1751 |
| VASP | r2scan+rvv10 | 600 | Te8Br32 | 33.785 | 3 | −636.17163 | 0.033 | 0.0185 |
| VASP | r2scan+rvv10 | 600 | Te8Br32 | 33.849 | 3 | −636.17417 | −0.003 | 0.0066 |
| VASP | r2scan+rvv10 | 600 | Te8Br32 | 33.849 | 8 | −636.21230 | 0.003 | 0.0290 |
| VASP | r2scan+rvv10 (spin, 4f in the core) | 500 | Br2Cl4Er2 | 35.905 | 10 | −136.10781 |  | 0.0466 |
| VASP | r2scan+rvv10 (4f in the core) | 600 | Br2Cl4Er2 | 30.616 | 8 | −136.28918 | −0.021 | 0.0071 |
| VASP | r2scan+rvv10 (4f in the core) | 600 | Br2Cl4Er2 | 30.541 | 8 | −136.28921 | 0.001 | 0.0014 |
| VASP | r2scan+rvv10 (4f in the core) | 600 | Br2Cl4Er2 | 30.541 | 33 | −136.29337 | 0.042 | 0.0030 |
| VASP | r2scan+rvv10 (spin, 4f in the core) | 500 | Br2Er2H4O4 | 12.638 | 13 | −156.94022 |  | 0.4063 |
| VASP | r2scan+rvv10 (4f in the core) | 600 | Br2Er2H4O4 | 12.231 | 10 | −157.01829 | 0.016 | 0.0222 |
| VASP | r2scan+rvv10 (4f in the core) | 600 | Br2Er2H4O4 | 12.231 | 44 | −157.01985 | −0.084 | 0.0222 |
